# A shear to the peak of the stress for S1: Os5Pd3

Its self-consistent runs, the preliminary ones and those for corrections included. Energies and band edges depend on the cutoff and k-points, and different programs and functionals share no zero
| Program | Functional | Cutoff (eV) | Cell | Å³/atom | k-points | Energy (eV) | Pressure (GPa) | Largest force (eV/Å) |
| --- | --- | --- | --- | --- | --- | --- | --- | --- |
| Our DFT code | r2scan+rvv10 | 500 | Os10Pd6 | 14.204 | 24 | −155852.35775 | −0.003 | 0.0011 |
| Our DFT code | r2scan+rvv10 | 500 | Os10Pd6 | 14.204 | 52 | −155852.38741 | −0.039 | 0.0482 |
| Our DFT code | r2scan+rvv10 | 500 | Os10Pd6 | 14.204 | 95 | −155852.37493 | −0.048 | 0.0010 |
| Our DFT code | r2scan+rvv10 | 500 | Os10Pd6 | 14.346 | 170 | −155852.33041 | −3.200 | 0.0007 |
| Our DFT code | r2scan+rvv10 | 500 | Os10Pd6 | 14.346 | 95 | −155852.33329 | −3.206 | 0.0005 |
| Our DFT code | r2scan+rvv10 | 500 | Os10Pd6 | 14.346 | 95 | −155852.34152 | −2.776 | 0.0006 |
| Our DFT code | r2scan+rvv10 | 500 | Os10Pd6 | 14.203 | 95 | −155852.37509 | −0.001 | 0.0004 |
| Our DFT code | r2scan+rvv10 | 500 | Os10Pd6 | 14.203 | 95 | −155852.37509 | 0.003 | 0.0009 |
| Our DFT code | r2scan+rvv10 | 500 | Os10Pd6 | 14.198 | 95 | −155852.38169 | 0.134 | 0.0004 |
| Our DFT code | r2scan+rvv10 | 500 | Os10Pd6 | 14.209 | 170 | −155852.38356 | −0.149 | 0.0006 |
| Our DFT code | r2scan+rvv10 | 500 | Os10Pd6 | 14.202 | 95 | −155852.38366 | −0.024 | 0.0007 |
| Our DFT code | r2scan+rvv10 | 500 | Os10Pd6 | 14.201 | 95 | −155852.38367 | 0.008 | 0.0015 |
| Our DFT code | r2scan+rvv10 | 500 | Os10Pd6 | 14.202 | 95 | −155852.38367 | −0.002 | 0.0011 |
| Our DFT code | r2scan+rvv10 | 500 | Os10Pd6 | 14.201 | 95 | −155852.34862 | 0.173 | 0.0009 |
| Our DFT code | r2scan+rvv10 | 500 | Os10Pd6 | 14.209 | 95 | −155852.34866 | −0.005 | 0.0002 |
| Our DFT code | r2scan+rvv10 | 500 | Os10Pd6 | 14.215 | 95 | −155852.31053 | 0.055 | 0.0014 |
| Our DFT code | r2scan+rvv10 | 500 | Os10Pd6 | 14.218 | 95 | −155852.31057 | 0.010 | 0.0004 |
| Our DFT code | r2scan+rvv10 | 500 | Os10Pd6 | 14.218 | 95 | −155852.31057 | −0.008 | 0.0017 |
| Our DFT code | r2scan+rvv10 | 500 | Os10Pd6 | 14.228 | 95 | −155852.37980 | −0.497 | 0.0004 |
| Our DFT code | r2scan+rvv10 | 500 | Os10Pd6 | 14.212 | 170 | −155852.38347 | −0.225 | 0.0015 |
| Our DFT code | r2scan+rvv10 | 500 | Os10Pd6 | 14.202 | 95 | −155852.38366 | −0.015 | 0.0007 |
| Our DFT code | r2scan+rvv10 | 500 | Os10Pd6 | 14.201 | 95 | −155852.38367 | 0.007 | 0.0012 |
| Our DFT code | r2scan+rvv10 | 500 | Os10Pd6 | 14.201 | 95 | −155852.38367 | −0.001 | 0.0011 |
| Our DFT code | r2scan+rvv10 | 500 | Os10Pd6 | 14.214 | 95 | −155852.33070 | −0.006 | 0.0009 |
| Our DFT code | r2scan+rvv10 | 500 | Os10Pd6 | 14.223 | 95 | −155852.38232 | −0.423 | 0.0005 |
| Our DFT code | r2scan+rvv10 | 500 | Os10Pd6 | 14.210 | 170 | −155852.38497 | −0.183 | 0.0016 |
| Our DFT code | r2scan+rvv10 | 500 | Os10Pd6 | 14.202 | 170 | −155852.38511 | −0.018 | 0.0006 |
| Our DFT code | r2scan+rvv10 | 500 | Os10Pd6 | 14.201 | 95 | −155852.38511 | 0.010 | 0.0009 |
| Our DFT code | r2scan+rvv10 | 500 | Os10Pd6 | 14.201 | 95 | −155852.38511 | −0.004 | 0.0007 |
